# Tests for magnetic moments: Sr2HSN

The nominal charges in Sr2HSN are Sr +2, H +1, S -2 and N -3.

Our DFT code, spin-polarised r²SCAN, polymorph S153, seeded moments: parallel (some lines and columns)
Crystal: 20 atoms, lattice volume = 391.301 Å³
Starting moments: Σ|m| = 20 μB on 20 of 20 sites
SCF iter   1: F=-33692.786496 eV  dr2=8.82e0  M=0.000 μB ∫|m|=2.127 μB
SCF iter   2: F=-33695.225457 eV  dr2=3.75e0  M=0.000 μB ∫|m|=1.513 μB
SCF iter  10: F=-33696.276299 eV  dr2=7.75e-6  M=0.000 μB ∫|m|=0.089 μB
SCF iter  18: F=-33696.277009 eV  dr2=2.93e-11  M=0.000 μB ∫|m|=0.000 μB
SCF converged after 18 iterations
Magnetization: 0.0000 μB (64.0000 up, 64.0000 down)
Absolute magnetization: 0.0000 μB (∫|ρ↑−ρ↓|, with the PAW one-centre terms)
E sigma→0 (E₀):  -33696.277009 eV

Our DFT code, spin-polarised r²SCAN, polymorph S153, seeded moments: opposed 1 (some lines and columns)
Crystal: 20 atoms, lattice volume = 391.301 Å³
Starting moments: Σ|m| = 20 μB on 20 of 20 sites
SCF iter   1: F=-33692.511390 eV  dr2=8.62e0  M=0.000 μB ∫|m|=3.298 μB
SCF iter   2: F=-33694.871093 eV  dr2=3.72e0  M=0.000 μB ∫|m|=2.691 μB
SCF iter  10: F=-33696.276409 eV  dr2=6.41e-5  M=0.000 μB ∫|m|=0.078 μB
SCF iter  18: F=-33696.277009 eV  dr2=2.78e-11  M=0.000 μB ∫|m|=0.000 μB
SCF converged after 18 iterations
Magnetization: 0.0000 μB (64.0000 up, 64.0000 down)
Absolute magnetization: 0.0000 μB (∫|ρ↑−ρ↓|, with the PAW one-centre terms)
E sigma→0 (E₀):  -33696.277009 eV

Our DFT code, spin-polarised r²SCAN, polymorph S153, seeded moments: opposed 2 (some lines and columns)
Crystal: 20 atoms, lattice volume = 391.301 Å³
Starting moments: Σ|m| = 20 μB on 20 of 20 sites
SCF iter   1: F=-33692.540659 eV  dr2=8.64e0  M=0.000 μB ∫|m|=2.851 μB
SCF iter   2: F=-33695.001834 eV  dr2=3.71e0  M=0.000 μB ∫|m|=2.247 μB
SCF iter  10: F=-33696.276052 eV  dr2=1.44e-5  M=0.000 μB ∫|m|=0.097 μB
SCF iter  18: F=-33696.277009 eV  dr2=1.06e-10  M=0.000 μB ∫|m|=0.000 μB
SCF converged after 18 iterations
Magnetization: 0.0000 μB (64.0000 up, 64.0000 down)
Absolute magnetization: 0.0000 μB (∫|ρ↑−ρ↓|, with the PAW one-centre terms)
E sigma→0 (E₀):  -33696.277009 eV

Our DFT code, spin-polarised r²SCAN, polymorph S1, seeded moments: parallel (some lines and columns)
Crystal: 20 atoms, lattice volume = 385.218 Å³
Starting moments: Σ|m| = 20 μB on 20 of 20 sites
SCF iter   1: F=-33692.807761 eV  dr2=8.58e0  M=0.000 μB ∫|m|=2.114 μB
SCF iter   2: F=-33695.380121 eV  dr2=3.51e0  M=0.000 μB ∫|m|=1.503 μB
SCF iter  10: F=-33696.415776 eV  dr2=6.64e-6  M=0.000 μB ∫|m|=0.089 μB
SCF iter  18: F=-33696.416497 eV  dr2=3.34e-11  M=0.000 μB ∫|m|=0.000 μB
SCF converged after 18 iterations
Magnetization: 0.0000 μB (64.0000 up, 64.0000 down)
Absolute magnetization: 0.0000 μB (∫|ρ↑−ρ↓|, with the PAW one-centre terms)
E sigma→0 (E₀):  -33696.416497 eV

Our DFT code, spin-polarised r²SCAN, polymorph S1, seeded moments: opposed 1 (some lines and columns)
Crystal: 20 atoms, lattice volume = 385.218 Å³
Starting moments: Σ|m| = 20 μB on 20 of 20 sites
SCF iter   1: F=-33692.447237 eV  dr2=8.44e0  M=0.000 μB ∫|m|=3.429 μB
SCF iter   2: F=-33694.996164 eV  dr2=3.48e0  M=0.000 μB ∫|m|=2.799 μB
SCF iter  10: F=-33696.415919 eV  dr2=6.57e-5  M=0.000 μB ∫|m|=0.075 μB
SCF iter  18: F=-33696.416497 eV  dr2=1.96e-11  M=0.000 μB ∫|m|=0.000 μB
SCF converged after 18 iterations
Magnetization: 0.0000 μB (64.0000 up, 64.0000 down)
Absolute magnetization: 0.0000 μB (∫|ρ↑−ρ↓|, with the PAW one-centre terms)
E sigma→0 (E₀):  -33696.416497 eV

Our DFT code, spin-polarised r²SCAN, polymorph S1, seeded moments: opposed 2 (some lines and columns)
Crystal: 20 atoms, lattice volume = 385.218 Å³
Starting moments: Σ|m| = 20 μB on 20 of 20 sites
SCF iter   1: F=-33692.483316 eV  dr2=8.47e0  M=0.000 μB ∫|m|=3.072 μB
SCF iter   2: F=-33695.115647 eV  dr2=3.47e0  M=0.000 μB ∫|m|=2.456 μB
SCF iter  10: F=-33696.415242 eV  dr2=1.86e-5  M=0.000 μB ∫|m|=0.113 μB
SCF iter  18: F=-33696.416497 eV  dr2=6.70e-11  M=0.000 μB ∫|m|=0.000 μB
SCF converged after 18 iterations
Magnetization: 0.0000 μB (64.0000 up, 64.0000 down)
Absolute magnetization: 0.0000 μB (∫|ρ↑−ρ↓|, with the PAW one-centre terms)
E sigma→0 (E₀):  -33696.416497 eV

Our DFT code, spin-polarised r²SCAN, polymorph S11, seeded moments: parallel (some lines and columns)
Crystal: 10 atoms, lattice volume = 194.090 Å³
Starting moments: Σ|m| = 10 μB on 10 of 10 sites
SCF iter   1: F=-16846.023095 eV  dr2=4.81e0  M=0.000 μB ∫|m|=1.058 μB
SCF iter   2: F=-16847.572679 eV  dr2=1.89e0  M=0.000 μB ∫|m|=0.752 μB
SCF iter  10: F=-16848.172043 eV  dr2=4.10e-6  M=0.000 μB ∫|m|=0.043 μB
SCF iter  18: F=-16848.172386 eV  dr2=2.01e-11  M=0.000 μB ∫|m|=0.000 μB
SCF converged after 18 iterations
Magnetization: 0.0000 μB (32.0000 up, 32.0000 down)
Absolute magnetization: 0.0000 μB (∫|ρ↑−ρ↓|, with the PAW one-centre terms)
E sigma→0 (E₀):  -16848.172386 eV

Our DFT code, spin-polarised r²SCAN, polymorph S11, seeded moments: opposed 1 (some lines and columns)
Crystal: 10 atoms, lattice volume = 194.090 Å³
Starting moments: Σ|m| = 10 μB on 10 of 10 sites
SCF iter   1: F=-16845.895539 eV  dr2=4.70e0  M=0.000 μB ∫|m|=1.722 μB
SCF iter   2: F=-16847.391573 eV  dr2=1.87e0  M=0.000 μB ∫|m|=1.404 μB
SCF iter  10: F=-16848.172257 eV  dr2=1.81e-6  M=0.000 μB ∫|m|=0.027 μB
SCF iter  18: F=-16848.172386 eV  dr2=3.96e-12  M=0.000 μB ∫|m|=0.000 μB
SCF converged after 18 iterations
Magnetization: 0.0000 μB (32.0000 up, 32.0000 down)
Absolute magnetization: 0.0000 μB (∫|ρ↑−ρ↓|, with the PAW one-centre terms)
E sigma→0 (E₀):  -16848.172386 eV

Our DFT code, spin-polarised r²SCAN, polymorph S11, seeded moments: opposed 2 (some lines and columns)
Crystal: 10 atoms, lattice volume = 194.090 Å³
Starting moments: Σ|m| = 10 μB on 10 of 10 sites
SCF iter   1: F=-16845.938482 eV  dr2=4.69e0  M=0.000 μB ∫|m|=1.405 μB
SCF iter   2: F=-16847.443935 eV  dr2=1.88e0  M=0.000 μB ∫|m|=1.127 μB
SCF iter  10: F=-16848.171958 eV  dr2=1.26e-5  M=0.000 μB ∫|m|=0.045 μB
SCF iter  19: F=-16848.172386 eV  dr2=1.62e-12  M=0.000 μB ∫|m|=0.000 μB
SCF converged after 19 iterations
Magnetization: 0.0000 μB (32.0000 up, 32.0000 down)
Absolute magnetization: 0.0000 μB (∫|ρ↑−ρ↓|, with the PAW one-centre terms)
E sigma→0 (E₀):  -16848.172386 eV

Our DFT code, spin-polarised r²SCAN, polymorph S139, seeded moments: parallel (some lines and columns)
Crystal: 20 atoms, lattice volume = 391.258 Å³
Starting moments: Σ|m| = 20 μB on 20 of 20 sites
SCF iter   1: F=-33692.790514 eV  dr2=8.82e0  M=0.000 μB ∫|m|=2.126 μB
SCF iter   2: F=-33695.235991 eV  dr2=3.73e0  M=0.000 μB ∫|m|=1.515 μB
SCF iter  10: F=-33696.285406 eV  dr2=7.89e-6  M=0.000 μB ∫|m|=0.088 μB
SCF iter  18: F=-33696.286106 eV  dr2=2.56e-11  M=0.000 μB ∫|m|=0.000 μB
SCF converged after 18 iterations
Magnetization: 0.0000 μB (64.0000 up, 64.0000 down)
Absolute magnetization: 0.0000 μB (∫|ρ↑−ρ↓|, with the PAW one-centre terms)
E sigma→0 (E₀):  -33696.286106 eV

Our DFT code, spin-polarised r²SCAN, polymorph S139, seeded moments: opposed 1 (some lines and columns)
Crystal: 20 atoms, lattice volume = 391.258 Å³
Starting moments: Σ|m| = 20 μB on 20 of 20 sites
SCF iter   1: F=-33692.539605 eV  dr2=8.59e0  M=0.000 μB ∫|m|=3.119 μB
SCF iter   2: F=-33694.890884 eV  dr2=3.70e0  M=0.000 μB ∫|m|=2.544 μB
SCF iter  10: F=-33696.285282 eV  dr2=6.75e-5  M=0.000 μB ∫|m|=0.090 μB
SCF iter  18: F=-33696.286106 eV  dr2=3.75e-11  M=0.000 μB ∫|m|=0.000 μB
SCF converged after 18 iterations
Magnetization: 0.0000 μB (64.0000 up, 64.0000 down)
Absolute magnetization: 0.0000 μB (∫|ρ↑−ρ↓|, with the PAW one-centre terms)
E sigma→0 (E₀):  -33696.286106 eV

Our DFT code, spin-polarised r²SCAN, polymorph S139, seeded moments: opposed 2 (some lines and columns)
Crystal: 20 atoms, lattice volume = 391.258 Å³
Starting moments: Σ|m| = 20 μB on 20 of 20 sites
SCF iter   1: F=-33692.564320 eV  dr2=8.62e0  M=0.000 μB ∫|m|=2.779 μB
SCF iter   2: F=-33695.000941 eV  dr2=3.69e0  M=0.000 μB ∫|m|=2.212 μB
SCF iter  10: F=-33696.284984 eV  dr2=2.22e-5  M=0.000 μB ∫|m|=0.104 μB
SCF iter  18: F=-33696.286106 eV  dr2=4.62e-11  M=0.000 μB ∫|m|=0.000 μB
SCF converged after 18 iterations
Magnetization: 0.0000 μB (64.0000 up, 64.0000 down)
Absolute magnetization: 0.0000 μB (∫|ρ↑−ρ↓|, with the PAW one-centre terms)
E sigma→0 (E₀):  -33696.286106 eV

Our DFT code, spin-polarised r²SCAN, polymorph S2, seeded moments: parallel (some lines and columns)
Crystal: 30 atoms, lattice volume = 577.376 Å³
Starting moments: Σ|m| = 30 μB on 30 of 30 sites
SCF iter   1: F=-50539.270810 eV  dr2=1.28e1  M=0.000 μB ∫|m|=3.174 μB
SCF iter   2: F=-50543.092383 eV  dr2=5.25e0  M=0.000 μB ∫|m|=2.255 μB
SCF iter  10: F=-50544.639882 eV  dr2=1.06e-5  M=0.000 μB ∫|m|=0.132 μB
SCF iter  18: F=-50544.640943 eV  dr2=5.01e-11  M=0.000 μB ∫|m|=0.000 μB
SCF converged after 18 iterations
Magnetization: 0.0000 μB (96.0000 up, 96.0000 down)
Absolute magnetization: 0.0000 μB (∫|ρ↑−ρ↓|, with the PAW one-centre terms)
E sigma→0 (E₀):  -50544.640943 eV

Our DFT code, spin-polarised r²SCAN, polymorph S2, seeded moments: opposed 1 (some lines and columns)
Crystal: 30 atoms, lattice volume = 577.376 Å³
Starting moments: Σ|m| = 30 μB on 30 of 30 sites
SCF iter   1: F=-50538.800393 eV  dr2=1.26e1  M=0.000 μB ∫|m|=4.848 μB
SCF iter   2: F=-50542.562424 eV  dr2=5.22e0  M=0.000 μB ∫|m|=3.934 μB
SCF iter  10: F=-50544.639930 eV  dr2=9.05e-5  M=0.000 μB ∫|m|=0.124 μB
SCF iter  18: F=-50544.640943 eV  dr2=5.40e-11  M=0.000 μB ∫|m|=0.000 μB
SCF converged after 18 iterations
Magnetization: 0.0000 μB (96.0000 up, 96.0000 down)
Absolute magnetization: 0.0000 μB (∫|ρ↑−ρ↓|, with the PAW one-centre terms)
E sigma→0 (E₀):  -50544.640943 eV

Our DFT code, spin-polarised r²SCAN, polymorph S2, seeded moments: opposed 2 (some lines and columns)
Crystal: 30 atoms, lattice volume = 577.376 Å³
Starting moments: Σ|m| = 30 μB on 30 of 30 sites
SCF iter   1: F=-50538.927102 eV  dr2=1.26e1  M=0.000 μB ∫|m|=4.184 μB
SCF iter   2: F=-50542.759520 eV  dr2=5.20e0  M=0.000 μB ∫|m|=3.300 μB
SCF iter  10: F=-50544.639134 eV  dr2=2.60e-5  M=0.000 μB ∫|m|=0.164 μB
SCF iter  18: F=-50544.640943 eV  dr2=8.12e-11  M=0.000 μB ∫|m|=0.000 μB
SCF converged after 18 iterations
Magnetization: 0.0000 μB (96.0000 up, 96.0000 down)
Absolute magnetization: 0.0000 μB (∫|ρ↑−ρ↓|, with the PAW one-centre terms)
E sigma→0 (E₀):  -50544.640943 eV

Our DFT code, spin-polarised r²SCAN, polymorph S3, seeded moments: parallel (some lines and columns)
Crystal: 40 atoms, lattice volume = 771.037 Å³
Starting moments: Σ|m| = 40 μB on 40 of 40 sites
SCF iter   1: F=-67385.798020 eV  dr2=1.69e1  M=0.000 μB ∫|m|=4.246 μB
SCF iter   2: F=-67390.809550 eV  dr2=6.99e0  M=0.000 μB ∫|m|=3.014 μB
SCF iter  10: F=-67392.860237 eV  dr2=1.31e-5  M=0.000 μB ∫|m|=0.180 μB
SCF iter  18: F=-67392.861717 eV  dr2=6.15e-11  M=0.000 μB ∫|m|=0.000 μB
SCF converged after 18 iterations
Magnetization: 0.0000 μB (128.0000 up, 128.0000 down)
Absolute magnetization: 0.0001 μB (∫|ρ↑−ρ↓|, with the PAW one-centre terms)
E sigma→0 (E₀):  -67392.861717 eV

Our DFT code, spin-polarised r²SCAN, polymorph S3, seeded moments: opposed 1 (some lines and columns)
Crystal: 40 atoms, lattice volume = 771.037 Å³
Starting moments: Σ|m| = 40 μB on 40 of 40 sites
SCF iter   1: F=-67385.199292 eV  dr2=1.67e1  M=0.000 μB ∫|m|=6.174 μB
SCF iter   2: F=-67390.138174 eV  dr2=6.94e0  M=0.000 μB ∫|m|=4.999 μB
SCF iter  10: F=-67392.860172 eV  dr2=1.13e-4  M=0.000 μB ∫|m|=0.177 μB
SCF iter  18: F=-67392.861717 eV  dr2=5.65e-11  M=0.000 μB ∫|m|=0.000 μB
SCF converged after 18 iterations
Magnetization: 0.0000 μB (128.0000 up, 128.0000 down)
Absolute magnetization: 0.0000 μB (∫|ρ↑−ρ↓|, with the PAW one-centre terms)
E sigma→0 (E₀):  -67392.861717 eV

Our DFT code, spin-polarised r²SCAN, polymorph S3, seeded moments: opposed 2 (some lines and columns)
Crystal: 40 atoms, lattice volume = 771.037 Å³
Starting moments: Σ|m| = 40 μB on 40 of 40 sites
SCF iter   1: F=-67385.219772 eV  dr2=1.67e1  M=0.000 μB ∫|m|=5.803 μB
SCF iter   2: F=-67390.301627 eV  dr2=6.91e0  M=0.000 μB ∫|m|=4.642 μB
SCF iter  10: F=-67392.859188 eV  dr2=4.90e-5  M=0.000 μB ∫|m|=0.221 μB
SCF iter  18: F=-67392.861717 eV  dr2=1.22e-10  M=0.000 μB ∫|m|=0.000 μB
SCF converged after 18 iterations
Magnetization: 0.0000 μB (128.0000 up, 128.0000 down)
Absolute magnetization: 0.0001 μB (∫|ρ↑−ρ↓|, with the PAW one-centre terms)
E sigma→0 (E₀):  -67392.861717 eV

Our DFT code, spin-polarised r²SCAN, polymorph S324, seeded moments: parallel (some lines and columns)
Crystal: 20 atoms, lattice volume = 390.419 Å³
Starting moments: Σ|m| = 20 μB on 20 of 20 sites
SCF iter   1: F=-33692.699758 eV  dr2=8.57e0  M=0.000 μB ∫|m|=2.131 μB
SCF iter   2: F=-33695.259395 eV  dr2=3.53e0  M=0.000 μB ∫|m|=1.507 μB
SCF iter  10: F=-33696.284510 eV  dr2=7.01e-6  M=0.000 μB ∫|m|=0.089 μB
SCF iter  19: F=-33696.285219 eV  dr2=3.70e-12  M=0.000 μB ∫|m|=0.000 μB
SCF converged after 19 iterations
Magnetization: 0.0000 μB (64.0000 up, 64.0000 down)
Absolute magnetization: 0.0000 μB (∫|ρ↑−ρ↓|, with the PAW one-centre terms)
E sigma→0 (E₀):  -33696.285219 eV

Our DFT code, spin-polarised r²SCAN, polymorph S324, seeded moments: opposed 1 (some lines and columns)
Crystal: 20 atoms, lattice volume = 390.419 Å³
Starting moments: Σ|m| = 20 μB on 20 of 20 sites
SCF iter   1: F=-33692.458046 eV  dr2=8.36e0  M=0.000 μB ∫|m|=3.155 μB
SCF iter   2: F=-33694.916380 eV  dr2=3.51e0  M=0.000 μB ∫|m|=2.571 μB
SCF iter  10: F=-33696.284489 eV  dr2=8.12e-5  M=0.000 μB ∫|m|=0.084 μB
SCF iter  19: F=-33696.285219 eV  dr2=5.34e-12  M=0.000 μB ∫|m|=0.000 μB
SCF converged after 19 iterations
Magnetization: 0.0000 μB (64.0000 up, 64.0000 down)
Absolute magnetization: 0.0000 μB (∫|ρ↑−ρ↓|, with the PAW one-centre terms)
E sigma→0 (E₀):  -33696.285219 eV

Our DFT code, spin-polarised r²SCAN, polymorph S324, seeded moments: opposed 2 (some lines and columns)
Crystal: 20 atoms, lattice volume = 390.419 Å³
Starting moments: Σ|m| = 20 μB on 20 of 20 sites
SCF iter   1: F=-33692.509165 eV  dr2=8.39e0  M=0.000 μB ∫|m|=2.681 μB
SCF iter   2: F=-33695.027938 eV  dr2=3.52e0  M=0.000 μB ∫|m|=2.121 μB
SCF iter  10: F=-33696.283993 eV  dr2=2.26e-5  M=0.000 μB ∫|m|=0.108 μB
SCF iter  19: F=-33696.285219 eV  dr2=3.65e-12  M=0.000 μB ∫|m|=0.000 μB
SCF converged after 19 iterations
Magnetization: 0.0000 μB (64.0000 up, 64.0000 down)
Absolute magnetization: 0.0000 μB (∫|ρ↑−ρ↓|, with the PAW one-centre terms)
E sigma→0 (E₀):  -33696.285219 eV

Our DFT code, spin-polarised r²SCAN, polymorph S5, seeded moments: parallel (some lines and columns)
Crystal: 40 atoms, lattice volume = 773.220 Å³
Starting moments: Σ|m| = 40 μB on 40 of 40 sites
SCF iter   1: F=-67385.272212 eV  dr2=1.77e1  M=0.000 μB ∫|m|=4.242 μB
SCF iter   2: F=-67390.675705 eV  dr2=7.15e0  M=0.000 μB ∫|m|=3.016 μB
SCF iter  10: F=-67392.828854 eV  dr2=1.49e-5  M=0.000 μB ∫|m|=0.176 μB
SCF iter  18: F=-67392.830253 eV  dr2=9.35e-11  M=0.000 μB ∫|m|=0.000 μB
SCF converged after 18 iterations
Magnetization: 0.0000 μB (128.0000 up, 128.0000 down)
Absolute magnetization: 0.0001 μB (∫|ρ↑−ρ↓|, with the PAW one-centre terms)
E sigma→0 (E₀):  -67392.830253 eV

Our DFT code, spin-polarised r²SCAN, polymorph S5, seeded moments: opposed 1 (some lines and columns)
Crystal: 40 atoms, lattice volume = 773.220 Å³
Starting moments: Σ|m| = 40 μB on 40 of 40 sites
SCF iter   1: F=-67384.756447 eV  dr2=1.73e1  M=0.000 μB ∫|m|=6.167 μB
SCF iter   2: F=-67390.003584 eV  dr2=7.12e0  M=0.000 μB ∫|m|=4.999 μB
SCF iter  10: F=-67392.828435 eV  dr2=1.01e-4  M=0.000 μB ∫|m|=0.195 μB
SCF iter  18: F=-67392.830253 eV  dr2=8.71e-11  M=0.000 μB ∫|m|=0.000 μB
SCF converged after 18 iterations
Magnetization: 0.0000 μB (128.0000 up, 128.0000 down)
Absolute magnetization: 0.0001 μB (∫|ρ↑−ρ↓|, with the PAW one-centre terms)
E sigma→0 (E₀):  -67392.830253 eV

Our DFT code, spin-polarised r²SCAN, polymorph S5, seeded moments: opposed 2 (some lines and columns)
Crystal: 40 atoms, lattice volume = 773.220 Å³
Starting moments: Σ|m| = 40 μB on 40 of 40 sites
SCF iter   1: F=-67384.816989 eV  dr2=1.73e1  M=0.000 μB ∫|m|=5.633 μB
SCF iter   2: F=-67390.219047 eV  dr2=7.10e0  M=0.000 μB ∫|m|=4.435 μB
SCF iter  10: F=-67392.827582 eV  dr2=1.73e-5  M=0.000 μB ∫|m|=0.231 μB
SCF iter  18: F=-67392.830253 eV  dr2=1.20e-10  M=0.000 μB ∫|m|=0.000 μB
SCF converged after 18 iterations
Magnetization: 0.0000 μB (128.0000 up, 128.0000 down)
Absolute magnetization: 0.0001 μB (∫|ρ↑−ρ↓|, with the PAW one-centre terms)
E sigma→0 (E₀):  -67392.830253 eV

Our DFT code, spin-polarised r²SCAN, polymorph S6, seeded moments: parallel (some lines and columns)
Crystal: 30 atoms, lattice volume = 580.431 Å³
Starting moments: Σ|m| = 30 μB on 30 of 30 sites
SCF iter   1: F=-50538.804253 eV  dr2=1.35e1  M=0.000 μB ∫|m|=3.180 μB
SCF iter   2: F=-50542.970092 eV  dr2=5.41e0  M=0.000 μB ∫|m|=2.261 μB
SCF iter  10: F=-50544.613643 eV  dr2=1.16e-5  M=0.000 μB ∫|m|=0.132 μB
SCF iter  19: F=-50544.614694 eV  dr2=8.35e-12  M=0.000 μB ∫|m|=0.000 μB
SCF converged after 19 iterations
Magnetization: 0.0000 μB (96.0000 up, 96.0000 down)
Absolute magnetization: 0.0000 μB (∫|ρ↑−ρ↓|, with the PAW one-centre terms)
E sigma→0 (E₀):  -50544.614694 eV

Our DFT code, spin-polarised r²SCAN, polymorph S6, seeded moments: opposed 1 (some lines and columns)
Crystal: 30 atoms, lattice volume = 580.431 Å³
Starting moments: Σ|m| = 30 μB on 30 of 30 sites
SCF iter   1: F=-50538.416293 eV  dr2=1.32e1  M=0.000 μB ∫|m|=4.845 μB
SCF iter   2: F=-50542.436079 eV  dr2=5.39e0  M=0.000 μB ∫|m|=3.936 μB
SCF iter  10: F=-50544.614029 eV  dr2=8.47e-5  M=0.000 μB ∫|m|=0.100 μB
SCF iter  18: F=-50544.614694 eV  dr2=5.65e-11  M=0.000 μB ∫|m|=0.000 μB
SCF converged after 18 iterations
Magnetization: 0.0000 μB (96.0000 up, 96.0000 down)
Absolute magnetization: 0.0000 μB (∫|ρ↑−ρ↓|, with the PAW one-centre terms)
E sigma→0 (E₀):  -50544.614694 eV

Our DFT code, spin-polarised r²SCAN, polymorph S6, seeded moments: opposed 2 (some lines and columns)
Crystal: 30 atoms, lattice volume = 580.431 Å³
Starting moments: Σ|m| = 30 μB on 30 of 30 sites
SCF iter   1: F=-50538.458651 eV  dr2=1.32e1  M=0.000 μB ∫|m|=4.273 μB
SCF iter   2: F=-50542.633447 eV  dr2=5.37e0  M=0.000 μB ∫|m|=3.344 μB
SCF iter  10: F=-50544.612787 eV  dr2=1.24e-5  M=0.000 μB ∫|m|=0.171 μB
SCF iter  18: F=-50544.614694 eV  dr2=6.95e-11  M=0.000 μB ∫|m|=0.000 μB
SCF converged after 18 iterations
Magnetization: 0.0000 μB (96.0000 up, 96.0000 down)
Absolute magnetization: 0.0000 μB (∫|ρ↑−ρ↓|, with the PAW one-centre terms)
E sigma→0 (E₀):  -50544.614694 eV

Our DFT code, spin-polarised r²SCAN, polymorph S7, seeded moments: parallel (some lines and columns)
Crystal: 30 atoms, lattice volume = 580.511 Å³
Starting moments: Σ|m| = 30 μB on 30 of 30 sites
SCF iter   1: F=-50538.909632 eV  dr2=1.33e1  M=0.000 μB ∫|m|=3.184 μB
SCF iter   2: F=-50542.981162 eV  dr2=5.40e0  M=0.000 μB ∫|m|=2.263 μB
SCF iter  10: F=-50544.613577 eV  dr2=1.08e-5  M=0.000 μB ∫|m|=0.134 μB
SCF iter  18: F=-50544.614662 eV  dr2=7.29e-11  M=0.000 μB ∫|m|=0.000 μB
SCF converged after 18 iterations
Magnetization: 0.0000 μB (96.0000 up, 96.0000 down)
Absolute magnetization: 0.0001 μB (∫|ρ↑−ρ↓|, with the PAW one-centre terms)
E sigma→0 (E₀):  -50544.614662 eV

Our DFT code, spin-polarised r²SCAN, polymorph S7, seeded moments: opposed 1 (some lines and columns)
Crystal: 30 atoms, lattice volume = 580.511 Å³
Starting moments: Σ|m| = 30 μB on 30 of 30 sites
SCF iter   1: F=-50538.507460 eV  dr2=1.30e1  M=0.000 μB ∫|m|=4.845 μB
SCF iter   2: F=-50542.449469 eV  dr2=5.38e0  M=0.000 μB ∫|m|=3.937 μB
SCF iter  10: F=-50544.613726 eV  dr2=9.08e-5  M=0.000 μB ∫|m|=0.119 μB
SCF iter  18: F=-50544.614662 eV  dr2=6.18e-11  M=0.000 μB ∫|m|=0.000 μB
SCF converged after 18 iterations
Magnetization: 0.0000 μB (96.0000 up, 96.0000 down)
Absolute magnetization: 0.0000 μB (∫|ρ↑−ρ↓|, with the PAW one-centre terms)
E sigma→0 (E₀):  -50544.614662 eV

Our DFT code, spin-polarised r²SCAN, polymorph S7, seeded moments: opposed 2 (some lines and columns)
Crystal: 30 atoms, lattice volume = 580.511 Å³
Starting moments: Σ|m| = 30 μB on 30 of 30 sites
SCF iter   1: F=-50538.555960 eV  dr2=1.31e1  M=0.000 μB ∫|m|=4.272 μB
SCF iter   2: F=-50542.644746 eV  dr2=5.36e0  M=0.000 μB ∫|m|=3.344 μB
SCF iter  10: F=-50544.612846 eV  dr2=1.36e-5  M=0.000 μB ∫|m|=0.167 μB
SCF iter  18: F=-50544.614662 eV  dr2=6.91e-11  M=0.000 μB ∫|m|=0.000 μB
SCF converged after 18 iterations
Magnetization: 0.0000 μB (96.0000 up, 96.0000 down)
Absolute magnetization: 0.0000 μB (∫|ρ↑−ρ↓|, with the PAW one-centre terms)
E sigma→0 (E₀):  -50544.614662 eV

Our DFT code, spin-polarised r²SCAN, polymorph S8, seeded moments: parallel (some lines and columns)
Crystal: 20 atoms, lattice volume = 386.502 Å³
Starting moments: Σ|m| = 20 μB on 20 of 20 sites
SCF iter   1: F=-33692.503588 eV  dr2=8.98e0  M=0.000 μB ∫|m|=2.113 μB
SCF iter   2: F=-33695.272904 eV  dr2=3.62e0  M=0.000 μB ∫|m|=1.503 μB
SCF iter  10: F=-33696.376002 eV  dr2=7.21e-6  M=0.000 μB ∫|m|=0.088 μB
SCF iter  19: F=-33696.376717 eV  dr2=6.03e-12  M=0.000 μB ∫|m|=0.000 μB
SCF converged after 19 iterations
Magnetization: 0.0000 μB (64.0000 up, 64.0000 down)
Absolute magnetization: 0.0000 μB (∫|ρ↑−ρ↓|, with the PAW one-centre terms)
E sigma→0 (E₀):  -33696.376717 eV

Our DFT code, spin-polarised r²SCAN, polymorph S8, seeded moments: opposed 1 (some lines and columns)
Crystal: 20 atoms, lattice volume = 386.502 Å³
Starting moments: Σ|m| = 20 μB on 20 of 20 sites
SCF iter   1: F=-33692.264182 eV  dr2=8.76e0  M=0.000 μB ∫|m|=3.160 μB
SCF iter   2: F=-33694.924162 eV  dr2=3.60e0  M=0.000 μB ∫|m|=2.571 μB
SCF iter  10: F=-33696.376210 eV  dr2=5.78e-5  M=0.000 μB ∫|m|=0.071 μB
SCF iter  18: F=-33696.376717 eV  dr2=3.49e-11  M=0.000 μB ∫|m|=0.000 μB
SCF converged after 18 iterations
Magnetization: 0.0000 μB (64.0000 up, 64.0000 down)
Absolute magnetization: 0.0000 μB (∫|ρ↑−ρ↓|, with the PAW one-centre terms)
E sigma→0 (E₀):  -33696.376717 eV

Our DFT code, spin-polarised r²SCAN, polymorph S8, seeded moments: opposed 2 (some lines and columns)
Crystal: 20 atoms, lattice volume = 386.502 Å³
Starting moments: Σ|m| = 20 μB on 20 of 20 sites
SCF iter   1: F=-33692.295248 eV  dr2=8.79e0  M=0.000 μB ∫|m|=2.714 μB
SCF iter   2: F=-33695.042934 eV  dr2=3.59e0  M=0.000 μB ∫|m|=2.157 μB
SCF iter  10: F=-33696.375528 eV  dr2=1.66e-5  M=0.000 μB ∫|m|=0.109 μB
SCF iter  18: F=-33696.376717 eV  dr2=7.43e-11  M=0.000 μB ∫|m|=0.000 μB
SCF converged after 18 iterations
Magnetization: 0.0000 μB (64.0000 up, 64.0000 down)
Absolute magnetization: 0.0000 μB (∫|ρ↑−ρ↓|, with the PAW one-centre terms)
E sigma→0 (E₀):  -33696.376717 eV
